# Phonons of NaBF4 in DFT: NaB4SbF16

Calculated with VASP (r²SCAN+rVV10) and phonopy.

## The displacements

| Run | Atom | Displacement (Å) | Energy above the undisplaced cell (meV) | Restoring force over displacement (eV/Å²) | Electronic steps |
| --- | --- | --- | --- | --- | --- |
| 1 | B 1 | −0.0119 0.0107 −0.0119 | 9.06 | 36.938 | 11 |
| 2 | F 17 | −0.0119 0.0107 −0.0119 | 6.08 | 21.953 | 11 |
| 3 | F 17 | 0.0119 0.0107 0.0119 | 3.12 | 7.202 | 11 |
| 4 | F 49 | −0.0119 0.0107 −0.0119 | 5.97 | 21.741 | 11 |
| 5 | F 49 | −0.0119 −0.0107 0.0119 | 3.07 | 7.135 | 11 |
| 6 | Na 81 | −0.0119 0.0107 −0.0119 | 2.37 | 2.592 | 11 |
| 7 | B 1 | 0.0119 −0.0107 0.0119 | 9.10 | 36.923 | 11 |
| 8 | F 17 | 0.0119 −0.0107 0.0119 | 5.74 | 20.339 | 8 |
| 9 | F 17 | −0.0119 −0.0107 −0.0119 | 3.15 | 7.185 | 11 |
| 10 | F 49 | 0.0119 −0.0107 0.0119 | 5.79 | 20.140 | 11 |
| 11 | F 49 | 0.0119 0.0107 −0.0119 | 3.17 | 7.188 | 11 |
| 12 | Na 81 | 0.0119 −0.0107 0.0119 | 2.36 | 3.983 | 11 |

## The run that the report quotes

```
DAV:   5    -0.655919076771E+03    0.11018E-02   -0.53217E-03  1176   0.341E-01    0.667E-02
DAV:   6    -0.655918874877E+03    0.20189E-03   -0.37211E-04  1272   0.827E-02    0.413E-02
DAV:   7    -0.655918693176E+03    0.18170E-03   -0.15210E-04  1208   0.511E-02    0.859E-03
DAV:   8    -0.655918684817E+03    0.83595E-05   -0.12967E-05   736   0.157E-02    0.323E-03
DAV:   9    -0.655918676065E+03    0.87518E-05   -0.30944E-06   584   0.842E-03    0.128E-03
DAV:  10    -0.655918672523E+03    0.35419E-05   -0.12245E-06   560   0.549E-03    0.144E-03
DAV:  11    -0.655918671775E+03    0.74811E-06   -0.41091E-07   536   0.364E-03
   1 F= -.65591867E+03 E0= -.65591867E+03  d E =-.132845E-15
```

```
  FREE ENERGIE OF THE ION-ELECTRON SYSTEM (eV)
  ---------------------------------------------------
  free  energy   TOTEN  =      -655.91867177 eV

  energy  without entropy=     -655.91867177  energy(sigma->0) =     -655.91867177
 POSITION                                       TOTAL-FORCE (eV/Angst)
 -----------------------------------------------------------------------------------
     -3.35444      5.12212     -1.68336         0.459956     -0.408961      0.408776
     -6.68500     -3.87744      5.01424        -0.015165      0.013606      0.000784
     -6.68500      2.11513      5.01424        -0.000087     -0.003373      0.000801
     -3.34250     -0.88116      5.01424        -0.006137      0.000593     -0.000900
     -3.34250      5.11141      5.01424        -0.001119      0.001495     -0.006344
      0.00000      2.11513      5.01424        -0.012642      0.016610      0.000866
     -6.68500      2.11513     -1.67141         0.002634     -0.000341      0.000810
      3.34250      5.11141      5.01424         0.002222      0.008861      0.002067
    -10.02750      0.88116      1.67141         0.007812      0.002653     -0.017467
      0.00000      3.87744      8.35707         0.001926      0.000565      0.005021
     -6.68500      3.87744      1.67141         0.009954     -0.006676      0.003490
     -3.34250      0.88116      1.67141        -0.001535      0.009332     -0.010804
     -3.34250      6.87373      1.67141         0.007669     -0.018609      0.001685
     -0.00000      3.87744      1.67141        -0.012145      0.002244     -0.010556
      0.00000      9.87001      1.67141        -0.004159     -0.008406     -0.009122
     -3.34250      0.88116      8.35707        -0.001511     -0.003411      0.000675
     -3.34250      4.28781     -0.53720        -0.056871      0.155860     -0.203049
     -6.68500     -4.70105      6.14846         0.002605     -0.004370      0.004671
     -6.68500      1.29152      6.14846         0.000807      0.001941      0.001263
     -3.34250     -1.70476      6.14846         0.001190     -0.000368      0.002331
     -3.34250      4.28781      6.14846         0.000254     -0.001086      0.005042
     -0.00000      1.29152      6.14846         0.005539     -0.005219     -0.000466
     -6.68500      1.29152     -0.53720        -0.000899     -0.000130      0.001223
      3.34250      4.28781      6.14846        -0.000771     -0.002720      0.001776
    -10.02750      1.70476      2.80563        -0.003428     -0.003400      0.009535
     -6.68500     -1.29152      2.80563        -0.000313     -0.000910     -0.001798
     -6.68500      4.70105      2.80563        -0.001433      0.000539      0.000909
     -3.34250      1.70476      2.80563         0.000622     -0.001376      0.005288
     -3.34250      7.69733      2.80563        -0.000453      0.003135      0.002502
     -0.00000      4.70105      2.80563         0.001972      0.000378      0.005639
     -6.68500      4.70105     -3.88003         0.003360      0.004491      0.008235
     -3.34250      1.70476      9.49128        -0.000075      0.001948      0.001152
     -3.34250      4.28781     -2.80563        -0.055665      0.027386     -0.094452
      0.00000      1.29152     10.56568         0.001817     -0.003748     -0.004940
     -6.68500      1.29152      3.88003         0.000440      0.001409     -0.002364
     -3.34250     -1.70476      3.88003         0.001152      0.000391     -0.001114
     -3.34250      4.28781      3.88003         0.000220      0.000850      0.002236
      0.00000      1.29152      3.88003         0.005821     -0.005790     -0.000681
      0.00000      7.28409      3.88003        -0.000226      0.000483     -0.001511
      3.34250      4.28781      3.88003        -0.000809     -0.003241     -0.003321
    -10.02750      1.70476      0.53720        -0.000512     -0.002546      0.003776
     -0.00000      4.70105      7.22285        -0.000631      0.000044     -0.003473
     -6.68500      4.70105      0.53720        -0.001629      0.004105     -0.006619
     -3.34250      1.70476      0.53720        -0.000108     -0.009472      0.005974
     -3.34250      7.69733      0.53720        -0.003439      0.004339     -0.008922
     -0.00000      4.70105      0.53720         0.004513     -0.001264      0.003345
     -0.00000     10.69362      0.53720         0.001075      0.000205      0.001284
     -3.34250      1.70476      7.22285         0.000575      0.001244     -0.002354
     -8.89041      0.06491      1.67141        -0.007543      0.000015      0.002065
      1.13708      3.06120      8.35707        -0.003567     -0.001091     -0.002013
     -5.54791      3.06120      1.67141        -0.009886      0.000858      0.000661
     -2.20541      0.06491      1.67141         0.000317     -0.004160      0.001468
     -2.20541      6.05748      1.67141        -0.005468      0.007462      0.003548
      1.13708      3.06120      1.67141         0.002296     -0.004273      0.001802
      1.13708      9.05377      1.67141        -0.002393      0.001823      0.001176
     -2.20541      0.06491      8.35707        -0.002848     -0.000269     -0.000941
     -4.47958      5.92766     -1.67141        -0.240003      0.184433     -0.054177
     -7.82208     -3.06120      5.01424         0.014442     -0.008250     -0.002959
     -7.82208      2.93137      5.01424         0.001393      0.002116      0.000191
     -4.47958     -0.06491      5.01424         0.005891      0.000046      0.000733
     -4.47958      5.92766      5.01424         0.003748      0.000291      0.001898
     -1.13708      2.93137      5.01424         0.008264     -0.003853      0.000869
     -7.82208      2.93137     -1.67141         0.002216      0.002271      0.000338
      2.20541      5.92766      5.01424         0.002849     -0.001894     -0.000217
    -11.16458      0.06491      1.67141         0.001264     -0.002482      0.005720
     -1.13708      3.06120      8.35707         0.001249     -0.001051     -0.001735
     -7.82208      3.06120      1.67141        -0.000676     -0.001039     -0.001048
     -4.47958      0.06491      1.67141         0.001044     -0.003694      0.000717
     -4.47958      6.05748      1.67141        -0.000719      0.005023     -0.000163
     -1.13708      3.06120      1.67141         0.008721     -0.002001      0.003423
     -1.13708      9.05377      1.67141         0.005203      0.002148      0.000720
     -4.47958      0.06491      8.35707         0.004189      0.000194     -0.000326
     -2.20541      5.92766     -1.67141        -0.103917      0.028630     -0.055837
     -5.54791     -3.06120      5.01424         0.002240      0.000168      0.000411
     -5.54791      2.93137      5.01424        -0.002317      0.001639      0.000940
     -2.20541     -0.06491      5.01424         0.001390      0.001719      0.000799
     -2.20541      5.92766      5.01424        -0.002177      0.000783      0.001955
      1.13708      2.93137      5.01424        -0.000291     -0.005000      0.000251
     -5.54791      2.93137     -1.67141        -0.006908      0.003193     -0.002925
      4.47958      5.92766      5.01424        -0.004196     -0.002495     -0.000151
     -3.34250      8.12306     -1.67141         0.013766      0.003542      0.005055
     -6.68500     -0.86579      5.01424        -0.011457     -0.016943      0.003757
     -6.68500      5.12678      5.01424        -0.000435     -0.012699     -0.000852
     -3.34250      2.13049      5.01424        -0.002094     -0.013569     -0.001558
    -10.02750      2.13049     -1.67141        -0.001350     -0.013757     -0.001391
      0.00000      5.12678      5.01424        -0.000544     -0.011642     -0.000841
     -6.68500      5.12678     -1.67141        -0.018715     -0.022542      0.003849
     -3.34250      2.13049     -1.67141         0.004847      0.003638      0.014209
     -3.34250      3.86208      8.35707         0.001797      0.009395     -0.005826
     -0.00000      0.86579      8.35707         0.000610      0.013211      0.004562
     -6.68500      0.86579      1.67141         0.003233      0.014763      0.000532
      3.34250      3.86208      8.35707        -0.000325      0.014477      0.000407
     -3.34250      3.86208      1.67141         0.001739      0.017410     -0.021068
      0.00000      0.86579      1.67141        -0.004790      0.017086     -0.005815
     -0.00000      6.85836      1.67141        -0.002148      0.010902     -0.001761
     -3.34250     -2.13049      8.35707        -0.000311      0.016181     -0.001348
 -----------------------------------------------------------------------------------
    total drift:                                0.000045     -0.000092     -0.000047
```

## Frequencies at the wave vectors that the supercell holds, in THz

(0.500, 0.500, 0.000): 1.35 1.53 2.12 2.28 2.33 2.70 2.73 3.42 3.47 3.72 3.91 4.16 5.68 5.75 5.81 5.93 7.10 7.27 10.26 10.72 11.31 11.68 15.21 15.29 15.31 15.89 16.23 16.55 23.36 23.47 30.65 31.77 32.17 32.87 33.19 33.38

(0.500, 0.000, 0.000): 1.69 1.72 2.62 2.65 2.67 2.78 3.32 3.48 3.76 4.10 4.28 4.51 4.92 4.99 5.83 6.75 7.10 7.22 10.18 10.48 11.15 11.53 15.43 15.51 15.57 15.66 16.41 16.62 23.38 23.43 30.98 31.21 31.29 31.30 32.18 35.12

(−0.250, 0.250, 0.500): 2.04 2.04 2.56 2.56 2.67 2.67 3.48 3.48 3.75 3.75 4.63 4.63 5.53 5.53 5.83 5.83 6.78 6.78 10.33 10.33 11.36 11.36 15.48 15.48 15.58 15.58 16.54 16.54 23.42 23.42 30.80 30.80 31.78 31.78 33.63 33.63

(0.250, 0.250, 0.500): 2.21 2.21 2.67 2.67 3.19 3.19 3.23 3.23 3.96 3.96 4.48 4.48 5.13 5.13 5.80 5.80 6.68 6.68 10.36 10.36 11.41 11.41 15.47 15.47 15.57 15.57 16.50 16.50 23.42 23.42 30.96 30.96 32.16 32.16 33.33 33.33
